# Tests for magnetic moments: K2AgPb3AuO6

The nominal charges in K2AgPb3AuO6 are K +1, Ag +1, Pb +2, Au +3 and O -2.

Our DFT code, spin-polarised r²SCAN+U with U in eV of Au 4.16, polymorph F2 (state F2-1), seeded moments: free atoms (some lines and columns)
Crystal: 26 atoms, lattice volume = 488.987 Å³
Starting moments: Σ|m| = 4 μB on 2 of 26 sites
SCF iter   1: F=-126021.693847 eV  dr2=4.96e1  M=0.000 μB ∫|m|=0.889 μB
SCF iter   2: F=-126037.374346 eV  dr2=2.15e1  M=0.000 μB ∫|m|=0.607 μB
SCF iter  10: F=-126047.351994 eV  dr2=2.28e-4  M=0.000 μB ∫|m|=0.029 μB
SCF iter  18: F=-126047.352226 eV  dr2=8.88e-10  M=0.000 μB ∫|m|=0.000 μB
SCF converged after 18 iterations
Magnetization: 0.0000 μB (134.0000 up, 134.0000 down)
Absolute magnetization: 0.0000 μB (∫|ρ↑−ρ↓|, with the PAW one-centre terms)
E sigma→0 (E₀):  -126047.352226 eV

Our DFT code, spin-polarised r²SCAN+U with U in eV of Au 4.16, polymorph F2 (state F2-1), seeded moments: nominal charges (some lines and columns)
Crystal: 26 atoms, lattice volume = 488.987 Å³
Starting moments: Σ|m| = 3.8 μB on 2 of 26 sites
SCF iter   1: dr2=7.90e1  M=2.402 μB ∫|m|=3.169 μB
SCF iter   2: dr2=2.04e1  M=0.000 μB ∫|m|=1.159 μB
SCF iter  12: F=-126047.304336 eV  dr2=4.34e-2  M=0.000 μB ∫|m|=0.316 μB
SCF iter  23: F=-126047.352226 eV  dr2=6.17e-10  M=0.000 μB ∫|m|=0.000 μB
SCF converged after 23 iterations
Magnetization: 0.0000 μB (134.0000 up, 134.0000 down)
Absolute magnetization: 0.0000 μB (∫|ρ↑−ρ↓|, with the PAW one-centre terms)
E sigma→0 (E₀):  -126047.352226 eV

Our DFT code, spin-polarised r²SCAN+U with U in eV of Au 4.16, polymorph F2 (state F2-1), a start without moments: last state (some lines and columns)
Crystal: 26 atoms, lattice volume = 488.987 Å³
SCF iter   1: dr2=3.79e1  M=0.000 μB ∫|m|=0.000 μB
SCF iter   2: dr2=1.58e1  M=0.000 μB ∫|m|=0.000 μB
SCF iter   6: dr2=1.10e-2  M=0.000 μB ∫|m|=0.000 μB
SCF iter  11: F=-126047.352223 eV  dr2=6.53e-6  M=0.000 μB ∫|m|=0.000 μB
SCF converged after 11 iterations
Magnetization: 0.0000 μB (134.0000 up, 134.0000 down)
Absolute magnetization: 0.0000 μB (∫|ρ↑−ρ↓|)
E sigma→0 (E₀):  -126047.352223 eV
